# Phonons of F2-1 in DFT: Ti2Sn3S7O28

Calculated with VASP (r²SCAN+rVV10) and phonopy.

## The displacements

| Run | Atom | Displacement (Å) | Energy above the undisplaced cell (meV) | Restoring force over displacement (eV/Å²) | Electronic steps |
| --- | --- | --- | --- | --- | --- |
| 1 | O 1 | 0.0200 −0.0000 −0.0000 | 11.13 | 53.186 | 14 |
| 2 | O 1 | 0.0087 0.0180 0.0000 | 2.47 | 11.537 | 14 |
| 3 | O 1 | −0.0024 −0.0015 0.0198 | 2.26 | 10.995 | 14 |
| 4 | O 3 | 0.0200 −0.0000 −0.0000 | 2.86 | 14.665 | 14 |
| 5 | O 3 | 0.0087 0.0180 0.0000 | 2.50 | 12.255 | 14 |
| 6 | O 3 | −0.0024 −0.0015 0.0198 | 10.41 | 53.180 | 14 |
| 7 | O 5 | 0.0200 −0.0000 −0.0000 | 2.05 | 10.595 | 14 |
| 8 | O 5 | 0.0087 0.0180 0.0000 | 12.14 | 58.579 | 14 |
| 9 | O 5 | −0.0024 −0.0015 0.0198 | 1.79 | 7.836 | 14 |
| 10 | O 7 | 0.0200 −0.0000 −0.0000 | 7.79 | 40.248 | 14 |
| 11 | O 7 | 0.0087 0.0180 0.0000 | 4.57 | 26.063 | 14 |
| 12 | O 7 | −0.0024 −0.0015 0.0198 | 3.82 | 17.839 | 14 |
| 13 | O 9 | 0.0200 −0.0000 −0.0000 | 3.43 | 16.516 | 14 |
| 14 | O 9 | 0.0087 0.0180 0.0000 | 4.98 | 22.341 | 14 |
| 15 | O 9 | −0.0024 −0.0015 0.0198 | 2.73 | 14.282 | 14 |
| 16 | O 11 | 0.0200 −0.0000 −0.0000 | 4.24 | 19.663 | 14 |
| 17 | O 11 | 0.0087 0.0180 0.0000 | 10.68 | 49.255 | 14 |
| 18 | O 11 | −0.0024 −0.0015 0.0198 | 1.94 | 8.146 | 14 |
| 19 | O 13 | 0.0200 −0.0000 −0.0000 | 4.68 | 24.416 | 14 |
| 20 | O 13 | 0.0087 0.0180 0.0000 | 5.07 | 25.285 | 14 |
| 21 | O 13 | −0.0024 −0.0015 0.0198 | 6.22 | 30.766 | 14 |
| 22 | O 15 | 0.0200 −0.0000 −0.0000 | 2.38 | 11.155 | 14 |
| 23 | O 15 | 0.0087 0.0180 0.0000 | 10.65 | 54.515 | 14 |
| 24 | O 15 | −0.0024 −0.0015 0.0198 | 2.31 | 12.670 | 14 |
| 25 | O 17 | 0.0200 −0.0000 −0.0000 | 2.93 | 14.679 | 14 |
| 26 | O 17 | 0.0087 0.0180 0.0000 | 1.58 | 8.950 | 14 |
| 27 | O 17 | −0.0024 −0.0015 0.0198 | 7.55 | 37.123 | 14 |
| 28 | O 19 | 0.0200 −0.0000 −0.0000 | 4.23 | 18.639 | 14 |
| 29 | O 19 | 0.0087 0.0180 0.0000 | 6.70 | 31.128 | 14 |
| 30 | O 19 | −0.0024 −0.0015 0.0198 | 4.90 | 27.993 | 14 |
| 31 | O 21 | 0.0200 −0.0000 −0.0000 | 8.73 | 40.434 | 14 |
| 32 | O 21 | 0.0087 0.0180 0.0000 | 6.46 | 28.191 | 14 |
| 33 | O 21 | −0.0024 −0.0015 0.0198 | 2.25 | 10.886 | 14 |
| 34 | O 23 | 0.0200 −0.0000 −0.0000 | 3.38 | 16.084 | 14 |
| 35 | O 23 | 0.0087 0.0180 0.0000 | 4.76 | 27.219 | 14 |
| 36 | O 23 | −0.0024 −0.0015 0.0198 | 2.42 | 8.257 | 14 |
| 37 | O 25 | 0.0200 −0.0000 −0.0000 | 4.98 | 25.444 | 14 |
| 38 | O 25 | 0.0087 0.0180 0.0000 | 1.31 | 8.898 | 14 |
| 39 | O 25 | −0.0024 −0.0015 0.0198 | 3.62 | 18.143 | 14 |
| 40 | O 27 | 0.0200 −0.0000 −0.0000 | 6.21 | 29.533 | 14 |
| 41 | O 27 | 0.0087 0.0180 0.0000 | 2.46 | 9.475 | 15 |
| 42 | O 27 | −0.0024 −0.0015 0.0198 | 2.80 | 14.346 | 14 |
| 43 | O 29 | 0.0200 −0.0000 −0.0000 | 2.42 | 11.100 | 14 |
| 44 | O 29 | 0.0087 0.0180 0.0000 | 3.42 | 17.213 | 14 |
| 45 | O 29 | −0.0024 −0.0015 0.0198 | 8.02 | 40.980 | 14 |
| 46 | O 31 | 0.0200 −0.0000 −0.0000 | 5.41 | 26.879 | 14 |
| 47 | O 31 | 0.0087 0.0180 0.0000 | 8.62 | 44.061 | 14 |
| 48 | O 31 | −0.0024 −0.0015 0.0198 | 2.12 | 11.156 | 14 |
| 49 | O 33 | 0.0200 −0.0000 −0.0000 | 3.49 | 18.491 | 14 |
| 50 | O 33 | 0.0087 0.0180 0.0000 | 3.73 | 18.374 | 14 |
| 51 | O 33 | −0.0024 −0.0015 0.0198 | 4.58 | 21.023 | 14 |
| 52 | O 35 | 0.0200 −0.0000 −0.0000 | 1.85 | 8.588 | 14 |
| 53 | O 35 | 0.0087 0.0180 0.0000 | 3.60 | 17.771 | 14 |
| 54 | O 35 | −0.0024 −0.0015 0.0198 | 7.49 | 38.871 | 14 |
| 55 | O 37 | 0.0200 −0.0000 −0.0000 | 1.83 | 9.251 | 14 |
| 56 | O 37 | 0.0087 0.0180 0.0000 | 1.52 | 8.178 | 14 |
| 57 | O 37 | −0.0024 −0.0015 0.0198 | 9.46 | 49.488 | 14 |
| 58 | O 39 | 0.0200 −0.0000 −0.0000 | 7.63 | 39.210 | 14 |
| 59 | O 39 | 0.0087 0.0180 0.0000 | 1.80 | 9.910 | 14 |
| 60 | O 39 | −0.0024 −0.0015 0.0198 | 1.85 | 10.469 | 14 |
| 61 | O 41 | 0.0200 −0.0000 −0.0000 | 7.57 | 33.028 | 14 |
| 62 | O 41 | 0.0087 0.0180 0.0000 | 3.48 | 16.433 | 15 |
| 63 | O 41 | −0.0024 −0.0015 0.0198 | 2.81 | 13.850 | 14 |
| 64 | O 43 | 0.0200 −0.0000 −0.0000 | 5.79 | 29.375 | 14 |
| 65 | O 43 | 0.0087 0.0180 0.0000 | 2.02 | 11.038 | 14 |
| 66 | O 43 | −0.0024 −0.0015 0.0198 | 3.31 | 16.743 | 14 |
| 67 | O 45 | 0.0200 −0.0000 −0.0000 | 1.71 | 8.879 | 14 |
| 68 | O 45 | 0.0087 0.0180 0.0000 | 4.11 | 20.555 | 14 |
| 69 | O 45 | −0.0024 −0.0015 0.0198 | 7.71 | 39.313 | 14 |
| 70 | O 47 | 0.0200 −0.0000 −0.0000 | 1.98 | 11.613 | 15 |
| 71 | O 47 | 0.0087 0.0180 0.0000 | 6.39 | 32.431 | 14 |
| 72 | O 47 | −0.0024 −0.0015 0.0198 | 2.06 | 10.096 | 14 |
| 73 | O 49 | 0.0200 −0.0000 −0.0000 | 1.68 | 8.751 | 14 |
| 74 | O 49 | 0.0087 0.0180 0.0000 | 3.04 | 14.951 | 15 |
| 75 | O 49 | −0.0024 −0.0015 0.0198 | 3.70 | 19.656 | 14 |
| 76 | O 51 | 0.0200 −0.0000 −0.0000 | 2.91 | 14.024 | 15 |
| 77 | O 51 | 0.0087 0.0180 0.0000 | 1.37 | 6.483 | 14 |
| 78 | O 51 | −0.0024 −0.0015 0.0198 | 6.47 | 35.259 | 14 |
| 79 | O 53 | 0.0200 −0.0000 −0.0000 | 1.25 | 6.827 | 14 |
| 80 | O 53 | 0.0087 0.0180 0.0000 | 6.88 | 35.574 | 14 |
| 81 | O 53 | −0.0024 −0.0015 0.0198 | 3.18 | 17.296 | 14 |
| 82 | O 55 | 0.0200 −0.0000 −0.0000 | 5.87 | 29.323 | 14 |
| 83 | O 55 | 0.0087 0.0180 0.0000 | 2.16 | 10.341 | 14 |
| 84 | O 55 | −0.0024 −0.0015 0.0198 | 0.40 | 2.762 | 14 |
| 85 | S 57 | 0.0200 −0.0000 −0.0000 | 12.82 | 63.843 | 14 |
| 86 | S 57 | 0.0087 0.0180 0.0000 | 20.01 | 100.610 | 14 |
| 87 | S 57 | −0.0024 −0.0015 0.0198 | 12.25 | 62.763 | 14 |
| 88 | S 59 | 0.0200 −0.0000 −0.0000 | 17.72 | 92.612 | 14 |
| 89 | S 59 | 0.0087 0.0180 0.0000 | 13.37 | 69.934 | 14 |
| 90 | S 59 | −0.0024 −0.0015 0.0198 | 12.12 | 60.746 | 14 |
| 91 | S 61 | 0.0200 −0.0000 −0.0000 | 13.96 | 70.194 | 14 |
| 92 | S 61 | 0.0087 0.0180 0.0000 | 14.10 | 71.099 | 14 |
| 93 | S 61 | −0.0024 −0.0015 0.0198 | 14.23 | 69.837 | 14 |
| 94 | S 63 | 0.0200 −0.0000 −0.0000 | 15.05 | 75.316 | 15 |
| 95 | S 63 | 0.0087 0.0180 0.0000 | 14.16 | 72.135 | 14 |
| 96 | S 63 | −0.0024 −0.0015 0.0198 | 14.99 | 73.076 | 14 |
| 97 | S 65 | 0.0200 −0.0000 −0.0000 | 12.73 | 66.025 | 15 |
| 98 | S 65 | 0.0087 0.0180 0.0000 | 15.29 | 75.184 | 14 |
| 99 | S 65 | −0.0024 −0.0015 0.0198 | 14.22 | 72.144 | 14 |
| 100 | S 67 | 0.0200 −0.0000 −0.0000 | 14.37 | 73.312 | 14 |
| 101 | S 67 | 0.0087 0.0180 0.0000 | 16.05 | 80.576 | 14 |
| 102 | S 67 | −0.0024 −0.0015 0.0198 | 13.74 | 68.259 | 14 |
| 103 | S 69 | 0.0200 −0.0000 −0.0000 | 8.32 | 40.992 | 14 |
| 104 | S 69 | 0.0087 0.0180 0.0000 | 9.82 | 48.050 | 14 |
| 105 | S 69 | −0.0024 −0.0015 0.0198 | 4.65 | 22.042 | 14 |
| 106 | Ti 71 | 0.0200 −0.0000 −0.0000 | 4.63 | 21.682 | 14 |
| 107 | Ti 71 | 0.0087 0.0180 0.0000 | 5.66 | 25.392 | 14 |
| 108 | Ti 71 | −0.0024 −0.0015 0.0198 | 6.21 | 29.407 | 14 |
| 109 | Ti 73 | 0.0200 −0.0000 −0.0000 | 4.49 | 23.616 | 14 |
| 110 | Ti 73 | 0.0087 0.0180 0.0000 | 3.55 | 19.564 | 14 |
| 111 | Ti 73 | −0.0024 −0.0015 0.0198 | 7.75 | 35.329 | 14 |
| 112 | Sn 75 | 0.0200 −0.0000 −0.0000 | 5.01 | 26.942 | 14 |
| 113 | Sn 75 | 0.0087 0.0180 0.0000 | 4.39 | 22.917 | 14 |
| 114 | Sn 75 | −0.0024 −0.0015 0.0198 | 5.92 | 30.026 | 14 |
| 115 | Sn 77 | 0.0200 −0.0000 −0.0000 | 1.04 | 7.560 | 14 |
| 116 | Sn 77 | 0.0087 0.0180 0.0000 | 1.80 | 9.764 | 14 |
| 117 | Sn 77 | −0.0024 −0.0015 0.0198 | 1.54 | 7.112 | 14 |
| 118 | Sn 79 | 0.0200 −0.0000 −0.0000 | 0.52 | 4.477 | 14 |
| 119 | Sn 79 | 0.0087 0.0180 0.0000 | 1.04 | 6.660 | 14 |
| 120 | Sn 79 | −0.0024 −0.0015 0.0198 | 1.17 | 5.329 | 14 |
| 121 | O 1 | −0.0200 0.0000 0.0000 | 11.45 | 59.816 | 14 |
| 122 | O 1 | −0.0087 −0.0180 −0.0000 | 2.09 | 11.231 | 14 |
| 123 | O 1 | 0.0024 0.0015 −0.0198 | 2.11 | 10.858 | 14 |
| 124 | O 3 | −0.0200 0.0000 0.0000 | 3.04 | 14.852 | 14 |
| 125 | O 3 | −0.0087 −0.0180 −0.0000 | 2.40 | 12.278 | 14 |
| 126 | O 3 | 0.0024 0.0015 −0.0198 | 9.86 | 48.297 | 14 |
| 127 | O 5 | −0.0200 0.0000 0.0000 | 2.14 | 10.412 | 14 |
| 128 | O 5 | −0.0087 −0.0180 −0.0000 | 12.93 | 66.923 | 14 |
| 129 | O 5 | 0.0024 0.0015 −0.0198 | 1.34 | 7.955 | 14 |
| 130 | O 7 | −0.0200 0.0000 0.0000 | 7.53 | 36.402 | 14 |
| 131 | O 7 | −0.0087 −0.0180 −0.0000 | 5.87 | 26.150 | 14 |
| 132 | O 7 | 0.0024 0.0015 −0.0198 | 3.47 | 18.747 | 14 |
| 133 | O 9 | −0.0200 0.0000 0.0000 | 3.17 | 16.492 | 15 |
| 134 | O 9 | −0.0087 −0.0180 −0.0000 | 4.15 | 23.364 | 14 |
| 135 | O 9 | 0.0024 0.0015 −0.0198 | 2.99 | 14.262 | 15 |
| 136 | O 11 | −0.0200 0.0000 0.0000 | 3.50 | 19.062 | 15 |
| 137 | O 11 | −0.0087 −0.0180 −0.0000 | 7.79 | 43.200 | 14 |
| 138 | O 11 | 0.0024 0.0015 −0.0198 | 1.34 | 8.225 | 14 |
| 139 | O 13 | −0.0200 0.0000 0.0000 | 5.17 | 24.835 | 14 |
| 140 | O 13 | −0.0087 −0.0180 −0.0000 | 4.75 | 23.857 | 15 |
| 141 | O 13 | 0.0024 0.0015 −0.0198 | 6.54 | 33.111 | 14 |
| 142 | O 15 | −0.0200 0.0000 0.0000 | 2.10 | 11.302 | 14 |
| 143 | O 15 | −0.0087 −0.0180 −0.0000 | 9.84 | 48.074 | 14 |
| 144 | O 15 | 0.0024 0.0015 −0.0198 | 2.74 | 12.511 | 14 |
| 145 | O 17 | −0.0200 0.0000 0.0000 | 2.93 | 14.634 | 14 |
| 146 | O 17 | −0.0087 −0.0180 −0.0000 | 2.00 | 9.024 | 14 |
| 147 | O 17 | 0.0024 0.0015 −0.0198 | 6.53 | 33.243 | 14 |
| 148 | O 19 | −0.0200 0.0000 0.0000 | 3.13 | 18.222 | 14 |
| 149 | O 19 | −0.0087 −0.0180 −0.0000 | 5.25 | 28.634 | 14 |
| 150 | O 19 | 0.0024 0.0015 −0.0198 | 6.81 | 30.450 | 14 |
| 151 | O 21 | −0.0200 0.0000 0.0000 | 8.38 | 45.186 | 14 |
| 152 | O 21 | −0.0087 −0.0180 −0.0000 | 4.87 | 28.463 | 14 |
| 153 | O 21 | 0.0024 0.0015 −0.0198 | 2.10 | 10.884 | 14 |
| 154 | O 23 | −0.0200 0.0000 0.0000 | 3.01 | 15.907 | 14 |
| 155 | O 23 | −0.0087 −0.0180 −0.0000 | 6.43 | 28.747 | 14 |
| 156 | O 23 | 0.0024 0.0015 −0.0198 | 0.98 | 8.618 | 14 |
| 157 | O 25 | −0.0200 0.0000 0.0000 | 5.57 | 27.309 | 14 |
| 158 | O 25 | −0.0087 −0.0180 −0.0000 | 2.28 | 8.976 | 14 |
| 159 | O 25 | 0.0024 0.0015 −0.0198 | 3.76 | 18.811 | 14 |
| 160 | O 27 | −0.0200 0.0000 0.0000 | 5.78 | 30.429 | 14 |
| 161 | O 27 | −0.0087 −0.0180 −0.0000 | 1.36 | 9.600 | 14 |
| 162 | O 27 | 0.0024 0.0015 −0.0198 | 2.99 | 14.589 | 14 |
| 163 | O 29 | −0.0200 0.0000 0.0000 | 2.01 | 11.073 | 14 |
| 164 | O 29 | −0.0087 −0.0180 −0.0000 | 3.53 | 17.543 | 14 |
| 165 | O 29 | 0.0024 0.0015 −0.0198 | 7.66 | 37.514 | 14 |
| 166 | O 31 | −0.0200 0.0000 0.0000 | 5.04 | 25.402 | 14 |
| 167 | O 31 | −0.0087 −0.0180 −0.0000 | 8.06 | 39.425 | 14 |
| 168 | O 31 | 0.0024 0.0015 −0.0198 | 2.35 | 11.248 | 14 |
| 169 | O 33 | −0.0200 0.0000 0.0000 | 3.80 | 17.976 | 14 |
| 170 | O 33 | −0.0087 −0.0180 −0.0000 | 3.49 | 17.765 | 14 |
| 171 | O 33 | 0.0024 0.0015 −0.0198 | 4.02 | 22.020 | 14 |
| 172 | O 35 | −0.0200 0.0000 0.0000 | 1.59 | 8.612 | 14 |
| 173 | O 35 | −0.0087 −0.0180 −0.0000 | 3.62 | 18.344 | 14 |
| 174 | O 35 | 0.0024 0.0015 −0.0198 | 7.24 | 34.740 | 14 |
| 175 | O 37 | −0.0200 0.0000 0.0000 | 1.84 | 9.147 | 14 |
| 176 | O 37 | −0.0087 −0.0180 −0.0000 | 1.74 | 8.124 | 14 |
| 177 | O 37 | 0.0024 0.0015 −0.0198 | 9.16 | 43.682 | 14 |
| 178 | O 39 | −0.0200 0.0000 0.0000 | 9.11 | 44.635 | 15 |
| 179 | O 39 | −0.0087 −0.0180 −0.0000 | 2.12 | 9.725 | 14 |
| 180 | O 39 | 0.0024 0.0015 −0.0198 | 2.36 | 10.500 | 14 |
| 181 | O 41 | −0.0200 0.0000 0.0000 | 6.40 | 36.889 | 14 |
| 182 | O 41 | −0.0087 −0.0180 −0.0000 | 3.15 | 16.714 | 14 |
| 183 | O 41 | 0.0024 0.0015 −0.0198 | 2.65 | 13.466 | 14 |
| 184 | O 43 | −0.0200 0.0000 0.0000 | 5.77 | 28.454 | 14 |
| 185 | O 43 | −0.0087 −0.0180 −0.0000 | 2.38 | 10.971 | 14 |
| 186 | O 43 | 0.0024 0.0015 −0.0198 | 3.46 | 17.163 | 14 |
| 187 | O 45 | −0.0200 0.0000 0.0000 | 1.80 | 8.692 | 14 |
| 188 | O 45 | −0.0087 −0.0180 −0.0000 | 4.03 | 20.197 | 14 |
| 189 | O 45 | 0.0024 0.0015 −0.0198 | 7.41 | 36.365 | 14 |
| 190 | O 47 | −0.0200 0.0000 0.0000 | 2.68 | 11.716 | 14 |
| 191 | O 47 | −0.0087 −0.0180 −0.0000 | 7.24 | 35.747 | 14 |
| 192 | O 47 | 0.0024 0.0015 −0.0198 | 1.95 | 9.922 | 14 |
| 193 | O 49 | −0.0200 0.0000 0.0000 | 1.81 | 8.697 | 14 |
| 194 | O 49 | −0.0087 −0.0180 −0.0000 | 2.97 | 15.047 | 14 |
| 195 | O 49 | 0.0024 0.0015 −0.0198 | 4.02 | 18.909 | 14 |
| 196 | O 51 | −0.0200 0.0000 0.0000 | 2.56 | 13.325 | 14 |
| 197 | O 51 | −0.0087 −0.0180 −0.0000 | 1.23 | 6.563 | 14 |
| 198 | O 51 | 0.0024 0.0015 −0.0198 | 7.27 | 33.502 | 14 |
| 199 | O 53 | −0.0200 0.0000 0.0000 | 1.38 | 6.434 | 14 |
| 200 | O 53 | −0.0087 −0.0180 −0.0000 | 7.95 | 38.610 | 14 |
| 201 | O 53 | 0.0024 0.0015 −0.0198 | 3.78 | 17.459 | 14 |
| 202 | O 55 | −0.0200 0.0000 0.0000 | 6.22 | 31.146 | 14 |
| 203 | O 55 | −0.0087 −0.0180 −0.0000 | 2.03 | 10.586 | 14 |
| 204 | O 55 | 0.0024 0.0015 −0.0198 | 0.75 | 2.852 | 14 |
| 205 | S 57 | −0.0200 0.0000 0.0000 | 13.26 | 66.678 | 14 |
| 206 | S 57 | −0.0087 −0.0180 −0.0000 | 18.57 | 92.462 | 14 |
| 207 | S 57 | 0.0024 0.0015 −0.0198 | 13.45 | 65.808 | 14 |
| 208 | S 59 | −0.0200 0.0000 0.0000 | 18.19 | 87.042 | 14 |
| 209 | S 59 | −0.0087 −0.0180 −0.0000 | 15.85 | 76.243 | 14 |
| 210 | S 59 | 0.0024 0.0015 −0.0198 | 12.79 | 63.895 | 14 |
| 211 | S 61 | −0.0200 0.0000 0.0000 | 14.04 | 69.850 | 14 |
| 212 | S 61 | −0.0087 −0.0180 −0.0000 | 15.16 | 75.272 | 14 |
| 213 | S 61 | 0.0024 0.0015 −0.0198 | 14.71 | 74.935 | 14 |
| 214 | S 63 | −0.0200 0.0000 0.0000 | 14.01 | 70.128 | 14 |
| 215 | S 63 | −0.0087 −0.0180 −0.0000 | 14.48 | 71.143 | 14 |
| 216 | S 63 | 0.0024 0.0015 −0.0198 | 14.54 | 74.635 | 14 |
| 217 | S 65 | −0.0200 0.0000 0.0000 | 12.97 | 62.539 | 14 |
| 218 | S 65 | −0.0087 −0.0180 −0.0000 | 14.77 | 75.134 | 14 |
| 219 | S 65 | 0.0024 0.0015 −0.0198 | 14.72 | 72.662 | 14 |
| 220 | S 67 | −0.0200 0.0000 0.0000 | 14.18 | 69.545 | 14 |
| 221 | S 67 | −0.0087 −0.0180 −0.0000 | 17.35 | 86.537 | 14 |
| 222 | S 67 | 0.0024 0.0015 −0.0198 | 14.76 | 74.326 | 14 |
| 223 | S 69 | −0.0200 0.0000 0.0000 | 7.73 | 39.293 | 14 |
| 224 | S 69 | −0.0087 −0.0180 −0.0000 | 8.77 | 44.886 | 14 |
| 225 | S 69 | 0.0024 0.0015 −0.0198 | 4.08 | 21.575 | 14 |
| 226 | Ti 71 | −0.0200 0.0000 0.0000 | 4.03 | 21.615 | 14 |
| 227 | Ti 71 | −0.0087 −0.0180 −0.0000 | 4.54 | 25.646 | 14 |
| 228 | Ti 71 | 0.0024 0.0015 −0.0198 | 5.65 | 29.910 | 14 |
| 229 | Ti 73 | −0.0200 0.0000 0.0000 | 4.99 | 23.822 | 15 |
| 230 | Ti 73 | −0.0087 −0.0180 −0.0000 | 4.20 | 19.258 | 14 |
| 231 | Ti 73 | 0.0024 0.0015 −0.0198 | 6.72 | 37.138 | 15 |
| 232 | Sn 75 | −0.0200 0.0000 0.0000 | 5.56 | 26.134 | 14 |
| 233 | Sn 75 | −0.0087 −0.0180 −0.0000 | 4.81 | 23.045 | 14 |
| 234 | Sn 75 | 0.0024 0.0015 −0.0198 | 5.92 | 29.199 | 14 |
| 235 | Sn 77 | −0.0200 0.0000 0.0000 | 1.90 | 7.165 | 14 |
| 236 | Sn 77 | −0.0087 −0.0180 −0.0000 | 1.95 | 9.104 | 14 |
| 237 | Sn 77 | 0.0024 0.0015 −0.0198 | 1.23 | 6.710 | 15 |
| 238 | Sn 79 | −0.0200 0.0000 0.0000 | 1.17 | 4.033 | 14 |
| 239 | Sn 79 | −0.0087 −0.0180 −0.0000 | 1.57 | 6.425 | 14 |
| 240 | Sn 79 | 0.0024 0.0015 −0.0198 | 1.02 | 5.565 | 14 |

## The run that the report quotes

```
DAV:   8    -0.775521552772E+03   -0.20127E-03   -0.27720E-03  1392   0.439E-01    0.562E-02
DAV:   9    -0.775521595545E+03   -0.42773E-04   -0.11809E-03  1392   0.244E-01    0.182E-02
DAV:  10    -0.775521639268E+03   -0.43723E-04   -0.50032E-04  1344   0.169E-01    0.117E-02
DAV:  11    -0.775521654584E+03   -0.15317E-04   -0.19039E-04  1128   0.937E-02    0.932E-03
DAV:  12    -0.775521647260E+03    0.73245E-05   -0.80291E-05   936   0.682E-02    0.625E-03
DAV:  13    -0.775521661735E+03   -0.14475E-04   -0.35651E-05   856   0.462E-02    0.233E-03
DAV:  14    -0.775521661323E+03    0.41252E-06   -0.15151E-05   752   0.313E-02
   1 F= -.77552166E+03 E0= -.77552166E+03  d E =-.431600E-36
```

```
  FREE ENERGIE OF THE ION-ELECTRON SYSTEM (eV)
  ---------------------------------------------------
  free  energy   TOTEN  =      -775.52166132 eV

  energy  without entropy=     -775.52166132  energy(sigma->0) =     -775.52166132
 POSITION                                       TOTAL-FORCE (eV/Angst)
 -----------------------------------------------------------------------------------
      9.16420      1.68260     11.82186        -0.013621     -0.004315     -0.004573
      4.24963      1.68917     11.82679        -0.008930     -0.006174     -0.000828
      2.32207      5.76858      6.51856         0.004172     -0.006694      0.010870
      7.23665      5.76201      6.51363        -0.003423     -0.008716      0.023189
     10.03207      8.90739      3.80486         0.320024      1.154185      0.033607
      5.11749      8.91396      3.80979        -0.000394     -0.002692     -0.016722
      3.45656      7.29222      4.42788         0.003513      0.041039     -0.007980
      8.37114      7.28565      4.42295         0.312057      0.201799     -0.126554
     10.90964      6.66244      8.35440        -0.005899     -0.020758      0.008086
      5.99506      6.66901      8.35933        -0.007613     -0.020995      0.010575
      2.14549      0.69409     11.10353        -0.015838     -0.046705     -0.018767
      7.06006      0.68752     11.09860        -0.019594     -0.051072     -0.019117
     10.71988      5.35828      0.54621         0.011141     -0.008785     -0.003884
      5.80530      5.36485      0.55114         0.007765     -0.009309     -0.000584
      9.52996      2.21354      4.53347        -0.009134     -0.010307      0.013055
      4.61539      2.22011      4.53840        -0.007804     -0.009290      0.009050
     -0.08627      0.38533      6.98537        -0.002680      0.011793     -0.015041
      4.82831      0.37876      6.98044         0.002187      0.009775     -0.017672
     -0.23989     -0.35451      9.30754        -0.025103     -0.017284      0.033443
      4.67469     -0.36108      9.30261        -0.023492     -0.015370      0.031067
     11.21021      3.87509      4.74871        -0.019073     -0.037145     -0.007206
      6.29563      3.88166      4.75364        -0.037330     -0.050465     -0.010442
      9.40838      6.59042     11.15813        -0.007966      0.048335     -0.033363
      4.49380      6.59699     11.16306        -0.011072      0.047744     -0.032613
      2.77031      5.00564      8.72010         0.010553      0.021040      0.006696
      7.68489      4.99907      8.71517         0.011843      0.018785      0.008838
     10.65081      6.68331      4.52070        -0.025431      0.175676     -0.061247
      5.73624      6.68988      4.52563        -0.038723     -0.015098     -0.005270
      2.96812      2.67477     10.01574        -0.009270      0.004994      0.004199
      7.88270      2.66820     10.01081        -0.010304      0.005126      0.001776
     10.48008      4.41012      7.58657        -0.005448      0.002579      0.006592
      5.56551      4.41669      7.59150        -0.011220     -0.001411      0.008084
      3.51699      3.61317      0.37678         0.012192     -0.011279     -0.018656
      8.43156      3.60660      0.37185         0.011281     -0.014292     -0.021254
      9.65412      7.00988      2.35515         0.072832      0.217511      0.187120
      4.73955      7.01645      2.36008        -0.010705      0.003204      0.002607
      9.84226      3.84028      2.76224         0.002620     -0.002601      0.012017
      4.92769      3.84685      2.76717        -0.001349      0.000588      0.012945
      1.89661      0.13245      8.30978         0.016857      0.003411      0.010316
      6.81119      0.12588      8.30485         0.017841      0.003044      0.009526
     12.84028      6.35004      0.03304        -0.041013      0.011296     -0.007895
      7.92571      6.35661      0.03797        -0.046740      0.010248     -0.012716
      4.00713      4.52990      4.90497         0.008368     -0.000569      0.002266
      8.92171      4.52333      4.90004         0.015560     -0.013136      0.002097
     10.06349      4.46117     10.17305         0.002591     -0.002950      0.001047
      5.14892      4.46774     10.17798         0.000541     -0.004008      0.000309
      0.39533      1.92749      8.80573         0.017145      0.001473     -0.001451
      5.30991      1.92092      8.80080         0.017456     -0.001140     -0.002796
      3.32550      2.80268      7.21506         0.001221     -0.007564      0.007928
      8.24007      2.79611      7.21013        -0.000621     -0.013926      0.003457
      2.55019      5.34082      2.79632         0.000192     -0.001784      0.018952
      7.46476      5.33425      2.79139        -0.011287     -0.015955      0.012452
      2.31416      1.78489      2.68879         0.006178      0.015404      0.015398
      7.22873      1.77832      2.68386        -0.001805      0.009825      0.010145
     12.47621      8.99836      1.69985        -0.006157     -0.003860      0.006817
      7.56164      9.00493      1.70478         0.009477     -0.003418      0.007507
      9.69060      7.54625      3.75461        -0.748531     -1.883307     -0.027278
      4.76728      7.53483      3.75953         0.026654     -0.030557      0.032391
      2.94235      1.91882     11.31107         0.020516      0.035150      0.009791
      7.85693      1.91225     11.30614         0.029190      0.039899      0.015510
     11.50675      5.46643      7.80082         0.004300      0.011857     -0.012762
      6.59218      5.47300      7.80575         0.012698      0.017787     -0.023814
      0.46341      0.51700      8.35368        -0.007353      0.017603     -0.013225
      5.37799      0.51043      8.34875        -0.005217      0.017954     -0.006460
      9.98636      5.29333     11.36562         0.011659     -0.026995      0.018712
      5.07179      5.29990     11.37055         0.025078     -0.024174      0.017402
      9.85762      3.59239      4.22263        -0.011618      0.048888      0.007765
      4.94305      3.59896      4.22756         0.020930      0.040830      0.009827
      2.01911      0.68758      1.80482        -0.015610     -0.011745     -0.015443
      6.93369      0.68101      1.79989         0.018976      0.011337     -0.039782
      8.98242      3.46462      8.59821        -0.014665     -0.016151     -0.018183
      4.06784      3.47119      8.60314        -0.012679     -0.016400     -0.020481
      2.40634      5.61080      4.51208        -0.023191      0.025240     -0.034205
      7.32092      5.60423      4.50715         0.098415      0.105124     -0.060824
      4.00469      5.25023      1.46489         0.016902      0.007086      0.010866
      8.91927      5.24366      1.45996         0.022556      0.044278      0.058758
      3.05478      1.20468      5.88358         0.003743      0.001303      0.006182
      7.96935      1.19811      5.87865         0.036834      0.010697      0.006996
     12.10047      8.10561     10.05215         0.018648     -0.001681     -0.003715
      7.18590      8.11218     10.05708         0.015196     -0.003829     -0.003430
 -----------------------------------------------------------------------------------
    total drift:                                0.013630     -0.006184      0.011040
```

## Frequencies at the wave vectors that the supercell holds, in THz

(0.500, 0.500, 0.000): 1.35 1.51 1.57 1.81 1.88 2.02 2.10 2.21 2.33 2.39 2.64 2.73 2.82 2.87 2.99 3.12 3.17 3.29 3.54 3.59 3.67 3.77 3.92 3.99 4.33 4.42 4.50 4.68 4.88 4.94 5.00 5.04 5.20 5.48 5.54 5.66 5.72 5.78 5.97 6.46 6.56 6.84 7.09 7.25 7.28 7.53 7.61 7.74 7.98 8.39 8.58 8.93 9.03 9.07 9.42 9.76 10.30 10.40 11.35 11.64 12.43 12.58 12.83 13.03 13.23 13.55 13.96 13.99 14.04 14.40 14.52 15.02 15.39 15.95 17.25 17.34 17.45 17.60 17.64 17.78 17.95 18.47 18.49 18.87 19.03 19.10 19.30 19.51 19.55 19.69 20.04 20.12 24.31 24.46 28.05 29.22 29.27 29.78 29.79 29.85 30.32 30.62 30.68 30.92 31.25 31.52 31.90 32.38 32.91 33.15 33.49 34.71 34.82 35.17 35.56 36.42 37.82 38.85 39.38 39.61

Further known sources of error: the phonons' missing dipole–dipole term.
